# Charges and bonding: TaBi6SbF40, polymorph S45

Calculated with VASP (r²SCAN+rVV10, r²SCAN and HSE06).

The nominal charges in TaBi6SbF40 are Ta +5, Bi +5, Sb +5 and F -1.

Charges and bonding of TaBi6SbF40 in polymorph S45
Structure: S53 (P1), 48 atoms
Method: Bader basins of the density in r²SCAN with rVV10, by critic2

Bader charges (e) and basin volumes (Å³), as each element's mean (± is the change with lighter settings and to HSE06, and at least 0.01)
Ta: +3.19 ± 0.06, nominal charge +5, volume 9.1
Bi: +2.96 ± 0.04, nominal charge +5, volume 12.1
Sb: +3.34 ± 0.02, nominal charge +5, volume 8.5
F: -0.61 ± 0.01, nominal charge -1, volume 14.2, sites from -0.70 to -0.55
Nominal charges are assumed with the formula, for every polymorph alike, and need not be this structure's oxidation states

Hirshfeld charges (e), as each element's mean
Ta +0.80, Bi +0.87, Sb +0.82, F -0.17

Least density on the line between neighbours (e/Å³), as a mean, with their mean distance and the ELF there
Ta–F: 0.96 at 1.93 Å, ELF 0.22
Sb–F: 0.89 at 1.92 Å, ELF 0.33
Bi–F: 0.80 at 2.03 Å, ELF 0.27

Range of the smooth density's electrostatic energy at the nuclei, among each element's sites (eV; not core levels: no exchange, correlation or one-centre terms)
Ta 0.00, Bi 0.19, Sb 0.00, F 1.37

Wall time and hardware
Rough PBE steps, only to start the orbitals (for the charges), in VASP at 600 eV, 48 atoms of S53 (P1), 10 k-points, 250 bands: 505 s on 16 CPU cores (Intel(R) Xeon(R) Processor)
r²SCAN+rVV10, self-consistent (for the charges), in VASP at 600 eV, 48 atoms of S53 (P1), 10 k-points, 250 bands: 780 s on 16 CPU cores (Intel(R) Xeon(R) Processor)
r²SCAN+rVV10, ELF of converged orbitals (for the charges), in VASP at 600 eV, 48 atoms of S53 (P1), 10 k-points, 252 bands: 21 s on 16 CPU cores (Intel(R) Xeon(R) Processor)
Rough PBE steps, only to start the orbitals (for the charges' error bars), in VASP at 500 eV, 48 atoms of S53 (P1), 4 k-points, 249 bands: 144 s on 16 CPU cores (AMD EPYC)
r²SCAN, self-consistent (for the charges' error bars), in VASP at 500 eV, 48 atoms of S53 (P1), 4 k-points, 249 bands: 154 s on 16 CPU cores (AMD EPYC)
HSE06, self-consistent from converged r²SCAN orbitals (for the charges' error bars), in VASP at 500 eV, 48 atoms of S53 (P1), 4 k-points, 216 bands: 2557 s on 16 CPU cores (AMD EPYC)
Bader basins in critic2, 48 atoms of S53 (P1), grid 108×108×180: 10.4 s with 16 CPU threads (Intel(R) Xeon(R) Processor)
Hirshfeld charges in critic2, 48 atoms of S53 (P1), grid 108×108×180: 12.6 s with 16 CPU threads (Intel(R) Xeon(R) Processor)
